# More states and competing phases in DFT: KRbAgSn3F9

DFT here is VASP in r²SCAN+rVV10.

KRbSn3F9, as DFT relaxed it:
P1; a 5.668, b 11.485, c 15.626, α 98.7, β 90.2, γ 90.1
K 0.937 0.146 0.023
K 0.542 0.407 0.022
K 0.032 0.647 0.021
K 0.428 0.908 0.021
Rb 0.997 0.838 0.813
Rb 0.448 0.764 0.613
Rb 0.967 0.339 0.817
Rb 0.519 0.255 0.617
Sn 0.465 0.584 0.826
Sn 0.051 0.425 0.179
Sn 0.456 0.196 0.202
Sn 0.975 0.505 0.597
Sn 0.925 0.683 0.381
Sn 0.477 0.461 0.419
Sn 0.501 0.083 0.829
Sn 0.921 0.921 0.178
Sn 0.514 0.695 0.202
Sn 0.994 0.011 0.598
Sn 0.033 0.183 0.378
Sn 0.491 0.969 0.416
F 0.774 0.399 0.490
F 0.315 0.561 0.130
F 0.119 0.600 0.467
F 0.806 0.550 0.156
F 0.187 0.593 0.750
F 0.360 0.220 0.079
F 0.787 0.515 0.333
F 0.562 0.438 0.751
F 0.642 0.684 0.758
F 0.749 0.300 0.162
F 0.286 0.492 0.902
F 0.743 0.565 0.900
F 0.611 0.621 0.474
F 0.201 0.620 0.298
F 0.324 0.456 0.553
F 0.999 0.344 0.639
F 0.346 0.726 0.902
F 0.020 0.391 0.043
F 0.639 0.971 0.557
F 0.157 0.054 0.159
F 0.174 0.013 0.333
F 0.655 0.059 0.133
F 0.773 0.097 0.751
F 0.232 0.804 0.160
F 0.735 0.106 0.310
F 0.687 0.991 0.902
F 0.623 0.225 0.905
F 0.619 0.723 0.080
F 0.404 0.939 0.752
F 0.228 0.060 0.903
F 0.368 0.134 0.465
F 0.868 0.108 0.474
F 0.194 0.910 0.491
F 0.963 0.846 0.635
F 0.317 0.184 0.763
F 0.952 0.893 0.043
Rb has 7 F at 2.68–3.13 Å; K has 9 F at 2.57–3.04 Å; Sn has 3 to 6 F at 1.96–2.47 Å.

The relaxation of KRbSn3F9 on the coarser k-mesh, printed by the script:
step   energy/eV  volume/Å³  force/(eV/Å)  pressure/GPa  cycles
   1   -641.2239   1030.166         0.503         0.819      18
   2  -641.24854   1009.699        0.5026         1.203      20
   3  -641.36669   1006.182        0.0752          0.01      26
   4  -641.36978   1007.617        0.0984        -0.114      17
   5  -641.38183   1006.465        0.0405        -0.027       5
   6  -641.38598   1006.227        0.0698        -0.044      19
   7  -641.39046   1006.378        0.0434        -0.049      21
   8  -641.39305   1005.507        0.0278        -0.017      34

VASP's OSZICAR for KRbSn3F9, on the final 4×2×2 k-mesh:
       N       E                     dE             d eps       ncg     rms          rms(c)
DAV:   1    -0.641214315055E+03   -0.64121E+03   -0.99778E+00 11840   0.289E+01    0.191E+01
DAV:   2    -0.641379282150E+03   -0.16497E+00   -0.19439E+00 14640   0.837E+00    0.170E+01
DAV:   3    -0.641521138951E+03   -0.14186E+00   -0.21973E+00 14580   0.153E+01    0.369E+01
DAV:   4    -0.641407626694E+03    0.11351E+00   -0.10057E+00 14600   0.126E+01    0.119E+00
DAV:   5    -0.641422993557E+03   -0.15367E-01   -0.16283E-01 14880   0.225E+00    0.386E+00
DAV:   6    -0.641426595446E+03   -0.36019E-02   -0.33199E-02 14880   0.109E+00    0.259E+00
DAV:   7    -0.641426883813E+03   -0.28837E-03   -0.11762E-02 14850   0.673E-01    0.902E-01
DAV:   8    -0.641426839179E+03    0.44634E-04   -0.58817E-03 14880   0.454E-01    0.142E-01
DAV:   9    -0.641426905889E+03   -0.66710E-04   -0.28749E-03 14880   0.278E-01    0.287E-01
DAV:  10    -0.641427049806E+03   -0.14392E-03   -0.16102E-03 14880   0.199E-01    0.265E-01
DAV:  11    -0.641427099958E+03   -0.50152E-04   -0.97125E-04 13860   0.154E-01    0.300E-01
DAV:  12    -0.641427243691E+03   -0.14373E-03   -0.59527E-04 11610   0.122E-01    0.630E-02
DAV:  13    -0.641427276672E+03   -0.32980E-04   -0.35439E-04 10170   0.898E-02    0.346E-02
DAV:  14    -0.641427292918E+03   -0.16247E-04   -0.21776E-04  9120   0.751E-02    0.157E-02
DAV:  15    -0.641427305165E+03   -0.12246E-04   -0.12977E-04  8250   0.604E-02
   1 F= -.64142731E+03 E0= -.64142731E+03  d E =-.160215E-11

Rb2AgSn3F9, as DFT relaxed it:
P1; a 6.420, b 8.380, c 11.349, α 101.4, β 106.4, γ 90.0
Rb 0.768 0.287 0.601
Rb 0.164 0.492 0.392
Rb 0.807 0.786 0.601
Rb 0.201 0.993 0.392
Ag 0.398 0.692 0.997
Ag 0.575 0.189 0.997
Sn 0.034 0.855 0.997
Sn 0.367 0.573 0.758
Sn 0.605 0.194 0.235
Sn 0.937 0.355 0.997
Sn 0.365 0.073 0.758
Sn 0.603 0.694 0.235
F 0.209 0.431 0.136
F 0.688 0.465 0.285
F 0.762 0.857 0.858
F 0.520 0.565 0.627
F 0.080 0.110 0.992
F 0.281 0.816 0.707
F 0.443 0.256 0.363
F 0.079 0.522 0.627
F 0.888 0.216 0.371
F 0.890 0.612 0.001
F 0.572 0.965 0.288
F 0.902 0.938 0.135
F 0.522 0.022 0.627
F 0.069 0.364 0.858
F 0.400 0.316 0.708
F 0.456 0.715 0.371
F 0.081 0.065 0.627
F 0.893 0.755 0.362
Rb has 8 F at 2.71–2.96 Å; Ag has 8 F at 3.22–3.63 Å; Sn has 4 F at 2.00–2.26 Å; Ag–Sn contacts of 2.65 Å.

The relaxation of Rb2AgSn3F9 on the coarser k-mesh, printed by the script:
step   energy/eV  volume/Å³  force/(eV/Å)  pressure/GPa  cycles
   1  -372.55814    572.841        0.5539         0.911      18
   2  -372.53795    584.373         0.559         0.248      49
   3  -372.60079     574.62        0.0678        -0.099      36
   4  -372.60027    572.553        0.1764        -0.111      23
   5  -372.60824    573.016        0.0443         0.008      18
   6  -372.60424    572.367        0.0808         0.053      22
   7  -372.60953      573.1        0.0324        -0.023      35

VASP's OSZICAR for Rb2AgSn3F9, on the final 4×3×2 k-mesh:
       N       E                     dE             d eps       ncg     rms          rms(c)
DAV:   1    -0.372548843637E+03   -0.37255E+03   -0.78723E+00  9024   0.287E+01    0.845E+01
DAV:   2    -0.372618646142E+03   -0.69803E-01   -0.15397E+00  9904   0.110E+01    0.517E+01
DAV:   3    -0.372609945540E+03    0.87006E-02   -0.34118E-01  9968   0.565E+00    0.315E+00
DAV:   4    -0.372607076946E+03    0.28686E-02   -0.92710E-02  9952   0.390E+00    0.454E+00
DAV:   5    -0.372608445196E+03   -0.13682E-02   -0.34707E-02  9968   0.110E+00    0.125E+00
DAV:   6    -0.372609429558E+03   -0.98436E-03   -0.12891E-02  9968   0.850E-01    0.265E+00
DAV:   7    -0.372609417518E+03    0.12040E-04   -0.61088E-03  9968   0.450E-01    0.366E-01
DAV:   8    -0.372609429109E+03   -0.11591E-04   -0.27409E-03  9968   0.364E-01    0.642E-02
DAV:   9    -0.372609550908E+03   -0.12180E-03   -0.15419E-03  9968   0.219E-01    0.992E-02
DAV:  10    -0.372609580801E+03   -0.29892E-04   -0.85433E-04  9776   0.170E-01    0.283E-01
DAV:  11    -0.372609642328E+03   -0.61528E-04   -0.50163E-04  9368   0.127E-01    0.153E-01
DAV:  12    -0.372609689449E+03   -0.47121E-04   -0.25857E-04  6960   0.922E-02    0.502E-02
DAV:  13    -0.372609711579E+03   -0.22130E-04   -0.15294E-04  6392   0.776E-02    0.188E-02
DAV:  14    -0.372609722627E+03   -0.11048E-04   -0.85703E-05  5648   0.618E-02    0.514E-03
DAV:  15    -0.372609727226E+03   -0.45988E-05   -0.49073E-05  5168   0.539E-02
   1 F= -.37260973E+03 E0= -.37260973E+03  d E =-.706657E-45

K2AgSn3F9, as DFT relaxed it:
P1; a 6.006, b 8.408, c 11.136, α 78.8, β 74.4, γ 90.0
K 0.684 0.345 0.601
K 0.283 0.143 0.399
K 0.716 0.845 0.601
K 0.317 0.643 0.400
Ag 0.044 0.063 0.000
Ag 0.956 0.563 0.000
Sn 0.570 0.735 0.000
Sn 0.430 0.235 0.000
Sn 0.876 0.425 0.245
Sn 0.121 0.547 0.755
Sn 0.125 0.047 0.755
Sn 0.878 0.925 0.245
F 0.576 0.917 0.378
F 0.089 0.820 0.703
F 0.957 0.572 0.619
F 0.790 0.671 0.297
F 0.424 0.072 0.619
F 0.912 0.171 0.297
F 0.046 0.417 0.378
F 0.209 0.320 0.703
F 0.428 0.805 0.855
F 0.571 0.231 0.144
F 0.283 0.729 0.144
F 0.717 0.303 0.856
F 0.950 0.106 0.624
F 0.047 0.880 0.379
F 0.574 0.380 0.380
F 0.427 0.607 0.624
F 0.587 0.992 0.001
F 0.411 0.493 0.999
K has 8 F at 2.58–2.86 Å; Ag has 4 F at 2.80–3.33 Å; Sn has 4 F at 1.99–2.28 Å; Ag–Sn contacts of 2.66 Å.

The relaxation of K2AgSn3F9 on the coarser k-mesh, printed by the script:
step   energy/eV  volume/Å³  force/(eV/Å)  pressure/GPa  cycles
   1  -341.99552     535.21        0.5522         0.856      13
   2  -341.98571    524.567        0.5453         1.579      13
   3  -342.05201    531.323        0.0851             0      14
   4  -342.05523    529.028        0.1029        -0.031      14
   5  -342.06214    530.408        0.0209         0.062      15

VASP's OSZICAR for K2AgSn3F9, on the final 4×3×2 k-mesh:
       N       E                     dE             d eps       ncg     rms          rms(c)
DAV:   1    -0.342262291388E+03   -0.34226E+03   -0.65816E+00  9744   0.522E+01    0.355E+00
DAV:   2    -0.342047134779E+03    0.21516E+00   -0.12256E+00  9936   0.196E+01    0.153E+00
DAV:   3    -0.342059988077E+03   -0.12853E-01   -0.34259E-01  9952   0.646E+00    0.116E+00
DAV:   4    -0.342062683212E+03   -0.26951E-02   -0.60478E-02  9496   0.320E+00    0.808E-01
DAV:   5    -0.342064212562E+03   -0.15294E-02   -0.15878E-02  9968   0.184E+00    0.247E-01
DAV:   6    -0.342063160991E+03    0.10516E-02   -0.48113E-03  9864   0.127E+00    0.127E-01
DAV:   7    -0.342062953500E+03    0.20749E-03   -0.10859E-03  9880   0.389E-01    0.666E-02
DAV:   8    -0.342062628768E+03    0.32473E-03   -0.42515E-04  7424   0.320E-01    0.305E-02
DAV:   9    -0.342062631813E+03   -0.30446E-05   -0.10330E-04  7176   0.128E-01    0.224E-02
DAV:  10    -0.342062611743E+03    0.20070E-04   -0.82676E-06  3728   0.602E-02    0.173E-02
DAV:  11    -0.342062607926E+03    0.38171E-05   -0.67150E-06  3584   0.907E-02
   1 F= -.34206261E+03 E0= -.34206261E+03  d E =-.755641E-13

AgSnF3, as DFT relaxed it:
P21/c; a 5.439, b 8.167, c 7.320, α 90.0, β 111.0, γ 90.0
Ag 4e 0.523 0.275 0.633
Sn 4e 0.085 0.935 0.277
F 4e 0.776 0.508 0.868
F 4e 0.190 0.184 0.295
F 4e 0.777 0.988 0.018
Ag has 6 F at 2.37–2.72 Å; Sn has 4 F at 2.07–2.48 Å; Ag–Sn contacts of 2.63 Å.

The relaxation of AgSnF3 on the coarser k-mesh, printed by the script:
step   energy/eV  volume/Å³  force/(eV/Å)  pressure/GPa  cycles
   1  -246.18808     307.88        0.5291         0.778      12
   2  -246.19565    301.751        0.5384         1.829      12
   3  -246.25444    303.662         0.077         0.175      11
   4   -246.2549    303.755        0.0352        -0.032      15
   5  -246.25729     303.47        0.0079        -0.003      15

VASP's OSZICAR for AgSnF3, on the final 5×4×3 k-mesh:
       N       E                     dE             d eps       ncg     rms          rms(c)
DAV:   1    -0.246272621141E+03   -0.24627E+03   -0.43366E+00 11176   0.356E+01    0.219E+00
DAV:   2    -0.246244978471E+03    0.27643E-01   -0.49856E-01 11792   0.117E+01    0.123E+00
DAV:   3    -0.246254445881E+03   -0.94674E-02   -0.15084E-01 11736   0.508E+00    0.821E-01
DAV:   4    -0.246254879790E+03   -0.43391E-03   -0.25225E-02 11760   0.232E+00    0.553E-01
DAV:   5    -0.246254944136E+03   -0.64346E-04   -0.79131E-03 11616   0.131E+00    0.186E-01
DAV:   6    -0.246254289585E+03    0.65455E-03   -0.26867E-03 11208   0.120E+00    0.567E-02
DAV:   7    -0.246254247256E+03    0.42330E-04   -0.55481E-04 11600   0.184E-01    0.255E-02
DAV:   8    -0.246254138806E+03    0.10845E-03   -0.48304E-05  6824   0.744E-02    0.142E-02
DAV:   9    -0.246253995997E+03    0.14281E-03   -0.33248E-05  6520   0.562E-02    0.364E-03
DAV:  10    -0.246254000964E+03   -0.49667E-05   -0.42738E-06  4352   0.497E-02
   1 F= -.24625400E+03 E0= -.24625400E+03  d E =-.142803E-21

KRbSn2F6, as DFT relaxed it:
P-1; a 7.376, b 7.377, c 7.714, α 90.2, β 90.4, γ 108.9
K 2i 0.749 0.500 0.389
Rb 2i 0.751 0.002 0.631
Sn 2i 0.752 0.503 0.874
Sn 2i 0.746 0.996 0.128
F 2i 0.889 0.403 0.687
F 2i 0.384 0.398 0.315
F 2i 0.021 0.225 0.198
F 2i 0.525 0.231 0.795
F 2i 0.649 0.137 0.314
F 2i 0.150 0.138 0.685
Rb has 8 F at 2.81–3.03 Å; K has 6 F at 2.60–2.70 Å; Sn has 4 F at 2.03–2.24 Å.

The relaxation of KRbSn2F6 on the coarser k-mesh, printed by the script:
step   energy/eV  volume/Å³  force/(eV/Å)  pressure/GPa  cycles
   1  -233.56537    403.832          0.49          0.56      17
   2  -233.56505    395.795        0.4909         0.947      16
   3   -233.5926    398.114        0.0388         0.042      23
   4  -233.59464    397.079        0.0526        -0.025      22
   5  -233.59567    397.103        0.0097         0.085      24

VASP's OSZICAR for KRbSn2F6, on the final 4×4×3 k-mesh:
       N       E                     dE             d eps       ncg     rms          rms(c)
DAV:   1    -0.233504158843E+03   -0.23350E+03   -0.70305E+00 10840   0.273E+01    0.883E+01
DAV:   2    -0.233579978525E+03   -0.75820E-01   -0.12355E+00 11744   0.106E+01    0.579E+01
DAV:   3    -0.233589747439E+03   -0.97689E-02   -0.32198E-01 11688   0.420E+00    0.110E+01
DAV:   4    -0.233593754669E+03   -0.40072E-02   -0.10802E-01 11752   0.255E+00    0.943E+00
DAV:   5    -0.233595776858E+03   -0.20222E-02   -0.41684E-02 11744   0.164E+00    0.490E+00
DAV:   6    -0.233596129124E+03   -0.35227E-03   -0.10698E-02 11752   0.777E-01    0.339E+00
DAV:   7    -0.233595866591E+03    0.26253E-03   -0.48125E-03 11728   0.629E-01    0.170E-01
DAV:   8    -0.233596013874E+03   -0.14728E-03   -0.16470E-03 11752   0.339E-01    0.392E-02
DAV:   9    -0.233596125175E+03   -0.11130E-03   -0.90050E-04 11752   0.283E-01    0.237E-01
DAV:  10    -0.233596150844E+03   -0.25669E-04   -0.53188E-04 11752   0.189E-01    0.496E-02
DAV:  11    -0.233596185396E+03   -0.34551E-04   -0.30039E-04 11416   0.170E-01    0.772E-03
DAV:  12    -0.233596203086E+03   -0.17690E-04   -0.15787E-04  9040   0.112E-01    0.243E-02
DAV:  13    -0.233596213091E+03   -0.10005E-04   -0.93621E-05  8416   0.946E-02    0.126E-02
DAV:  14    -0.233596225331E+03   -0.12240E-04   -0.48936E-05  7024   0.696E-02    0.158E-02
DAV:  15    -0.233596227564E+03   -0.22334E-05   -0.24934E-05  6200   0.541E-02
   1 F= -.23359623E+03 E0= -.23359623E+03  d E =-.909957E-22

RbSn2F5, as DFT relaxed it:
P1; a 7.234, b 10.038, c 12.585, α 90.2, β 90.9, γ 90.2
Rb 0.497 0.002 0.494
Rb 0.505 0.029 0.161
Rb 0.019 0.006 0.660
Rb 0.002 0.007 0.992
Rb 0.003 0.975 0.328
Rb 0.506 0.976 0.833
Sn 0.656 0.665 0.336
Sn 0.681 0.664 0.992
Sn 0.350 0.335 0.331
Sn 0.153 0.668 0.154
Sn 0.175 0.664 0.818
Sn 0.177 0.659 0.495
Sn 0.823 0.329 0.477
Sn 0.875 0.336 0.162
Sn 0.848 0.335 0.826
Sn 0.685 0.665 0.659
Sn 0.346 0.339 0.998
Sn 0.321 0.335 0.673
F 0.913 0.301 0.988
F 0.677 0.863 0.020
F 0.637 0.865 0.320
F 0.565 0.303 0.109
F 0.658 0.275 0.334
F 0.407 0.298 0.498
F 0.323 0.134 0.328
F 0.175 0.282 0.152
F 0.222 0.709 0.329
F 0.196 0.867 0.149
F 0.179 0.859 0.506
F 0.144 0.864 0.828
F 0.064 0.294 0.602
F 0.151 0.276 0.812
F 0.002 0.705 0.660
F 0.033 0.305 0.367
F 0.893 0.713 0.214
F 0.879 0.702 0.441
F 0.858 0.136 0.169
F 0.828 0.129 0.493
F 0.824 0.134 0.813
F 0.741 0.712 0.833
F 0.688 0.866 0.650
F 0.560 0.305 0.877
F 0.508 0.704 0.485
F 0.388 0.716 0.708
F 0.401 0.715 0.933
F 0.372 0.137 0.673
F 0.334 0.137 0.986
F 0.991 0.706 0.004
Rb has 7 to 9 F at 2.71–3.22 Å; Sn has 3 or 4 F at 2.01–2.38 Å.

The relaxation of RbSn2F5 on the coarser k-mesh, printed by the script:
step   energy/eV  volume/Å³  force/(eV/Å)  pressure/GPa  cycles
   1  -597.06746    959.568         0.093        -0.893      24
   2  -597.14673    940.632        0.0894        -0.663       5
   3  -597.24666    918.143        0.0645        -0.138      37
   4   -597.2864    909.181        0.1179         0.029      26
   5  -597.30331    904.894        0.2459         0.066      32
   6  -597.30931    900.437        0.2528         0.247      19
   7   -597.3099     906.84        0.3126        -0.251      23
   8  -597.32614    909.991        0.2156        -0.231      21
   9  -597.32661    906.776        0.1542         0.013      24
  10  -597.35201    903.998        0.1448         0.705      19
  11  -597.27717    919.969        0.2981        -0.224      26
  12  -597.35229    918.845        0.1416        -0.335      16
  13  -597.35048    917.587        0.1788        -0.291      19
  14  -597.35576    918.845        0.1409        -0.251      20
  15  -597.35642    900.578         0.145         0.068      33
  16  -597.38363    909.022         0.064         0.072      29
  17  -597.38783    914.612        0.0487        -0.082      25
  18  -597.39404    912.869        0.0802        -0.047       5
  19  -597.39626     906.23        0.0651         0.042      25
  20   -597.4012     907.86        0.0354         0.053       5
  21  -597.40265    913.393        0.0646        -0.049      20
  22  -597.40568    909.801        0.0354         0.075      45
  23  -597.40862     914.03        0.0403        -0.037      22
  24    -597.409    913.735        0.0391        -0.034      27

VASP's OSZICAR for RbSn2F5, on the final 3×3×2 k-mesh:
       N       E                     dE             d eps       ncg     rms          rms(c)
DAV:   1    -0.625104373997E+03   -0.62510E+03   -0.22547E+02 10230   0.197E+02    0.585E+01
DAV:   2    -0.596827908311E+03    0.28276E+02   -0.79307E+01 10440   0.198E+02    0.286E+01
DAV:   3    -0.597896095519E+03   -0.10682E+01   -0.18712E+01 10005   0.244E+01    0.161E+01
DAV:   4    -0.597557315505E+03    0.33878E+00   -0.34084E+00 10800   0.181E+01    0.493E+00
DAV:   5    -0.597432010154E+03    0.12531E+00   -0.92773E-01 10650   0.128E+01    0.347E+00
DAV:   6    -0.597465060955E+03   -0.33051E-01   -0.45428E-01 10800   0.414E+00    0.600E+00
DAV:   7    -0.597403103197E+03    0.61958E-01   -0.21544E-01 10530   0.459E+00    0.148E+00
DAV:   8    -0.597413237354E+03   -0.10134E-01   -0.90213E-02 10800   0.176E+00    0.143E+00
DAV:   9    -0.597414612822E+03   -0.13755E-02   -0.14225E-02 10800   0.578E-01    0.180E+00
DAV:  10    -0.597415844642E+03   -0.12318E-02   -0.67706E-03 10800   0.516E-01    0.267E+00
DAV:  11    -0.597415632189E+03    0.21245E-03   -0.65896E-03 10800   0.526E-01    0.454E+00
DAV:  12    -0.597413894315E+03    0.17379E-02   -0.18963E-02 10680   0.165E+00    0.176E+00
DAV:  13    -0.597415645068E+03   -0.17508E-02   -0.19631E-02 10755   0.129E+00    0.619E+00
DAV:  14    -0.597415754521E+03   -0.10945E-03   -0.46333E-03 10530   0.343E-01    0.585E+00
DAV:  15    -0.597415710789E+03    0.43732E-04   -0.67550E-04 10305   0.169E-01    0.636E+00
DAV:  16    -0.597417706301E+03   -0.19955E-02   -0.17089E-03 10650   0.499E-01    0.816E+00
DAV:  17    -0.597414012817E+03    0.36935E-02   -0.48893E-03 10650   0.112E+00    0.567E+00
DAV:  18    -0.597413386013E+03    0.62680E-03   -0.18795E-02 10800   0.152E+00    0.816E-01
DAV:  19    -0.597413832443E+03   -0.44643E-03   -0.39888E-03 10800   0.383E-01    0.486E-01
DAV:  20    -0.597413988754E+03   -0.15631E-03   -0.88773E-04 10575   0.141E-01    0.736E-01
DAV:  21    -0.597413879125E+03    0.10963E-03   -0.26795E-04  8040   0.169E-01    0.392E-01
DAV:  22    -0.597413786953E+03    0.92172E-04   -0.14257E-04  7635   0.115E-01    0.245E-01
DAV:  23    -0.597413740884E+03    0.46069E-04   -0.97487E-05  5100   0.795E-02    0.265E-01
DAV:  24    -0.597413715102E+03    0.25782E-04   -0.19932E-04  7455   0.158E-01    0.605E-01
DAV:  25    -0.597413760020E+03   -0.44918E-04   -0.23769E-04  7170   0.171E-01    0.902E-01
DAV:  26    -0.597413777335E+03   -0.17315E-04   -0.46816E-05  4395   0.601E-02    0.632E-01
DAV:  27    -0.597413812631E+03   -0.35296E-04   -0.10469E-04  6105   0.108E-01    0.563E-02
DAV:  28    -0.597413846656E+03   -0.34025E-04   -0.11425E-04  5310   0.666E-02    0.203E-01
DAV:  29    -0.597413866716E+03   -0.20060E-04   -0.26282E-05  3555   0.685E-02    0.219E-01
DAV:  30    -0.597413876548E+03   -0.98317E-05   -0.10397E-05  3180   0.604E-02
   1 F= -.59741388E+03 E0= -.59741388E+03  d E =-.125977E-13
